# A swap for S2: K3Na7Li8Si6O3F36

Its self-consistent runs, the preliminary ones and those for corrections included. Energies and band edges depend on the cutoff and k-points, and different programs and functionals share no zero. A gap that is reported also takes in k-points off these meshes
| Program | Functional | Cutoff (eV) | Cell | Å³/atom | k-points | Energy (eV) | Band edges on its mesh (eV) | Pressure (GPa) | Largest force (eV/Å) |
| --- | --- | --- | --- | --- | --- | --- | --- | --- | --- |
| Our DFT code | r2scan+rvv10 | 500 | K3Na7Li8Si6O3F36 | 11.604 | 10 | −51448.60664 | 1.9212 8.3934 | −0.094 | 0.0704 |
| Our DFT code | r2scan+rvv10 | 500 | K3Na7Li8Si6O3F36 | 11.599 | 10 | −51448.61340 | 1.9503 8.3922 | −0.002 | 0.0057 |
| Our DFT code | r2scan+rvv10 | 500 | K3Na7Li8Si6O3F36 | 11.599 | 31 | −51448.61336 | 1.9503 8.3922 | −0.002 | 0.0057 |
| Our DFT code | r2scan+rvv10 | 500 | K6Na14Li16Si12O6F72 | 11.599 | 3 | −102897.07757 | 1.8320 8.3818 | −0.191 | 0.0109 |
| Our DFT code | r2scan+rvv10 (spin) | 500 | K6Na14Li16Si12O6F72 | 11.599 | 3 | −102897.07757 | 1.8319 8.3818 | −0.191 | 0.0110 |
| Our DFT code | r2scan+rvv10 (spin) | 500 | K6Na14Li16Si12O6F72 | 11.599 | 3 | −102897.07757 | 1.8320 8.3818 | −0.191 | 0.0109 |
| Our DFT code | r2scan+rvv10 | 500 | K6Na14Li16Si12O6F72 | 11.599 | 3 | −102897.21801 | 1.8810 8.3769 | −0.003 | 0.0132 |
| Our DFT code | r2scan+rvv10 (spin) | 500 | K6Na14Li16Si12O6F72 | 11.599 | 3 | −102897.21801 | 1.8810 8.3769 | −0.003 | 0.0132 |
| Our DFT code | r2scan+rvv10 | 500 | K6Li16Na14Si12O6F72 | 11.599 | 3 | −102897.20992 | 1.9137 8.3848 | −0.040 | 0.0059 |
| Our DFT code | r2scan+rvv10 (spin) | 500 | K6Li16Na14Si12O6F72 | 11.599 | 3 | −102897.20992 | 1.9137 8.3848 | −0.040 | 0.0059 |
| Our DFT code | r2scan+rvv10 | 500 | K3Na7Li8Si6O3F36 | 11.599 | 13 | −51448.61335 | 1.9503 8.3922 | −0.002 | 0.0057 |
| Our DFT code | r2scan+rvv10 | 500 | K3Na7Li8Si6O3F36 | 11.599 | 10 | −51448.61340 | 1.9503 8.3922 |  |  |
| Our DFT code | r2scan+rvv10 | 500 | K3Na7Li8Si6O3F36 | 11.599 | 5 | −51448.61337 | 1.9503 8.3922 | −0.003 | 0.0057 |
| Our DFT code | r2scan+rvv10 | 500 | K6Na14Li16Si12O6F72 | 11.599 | 7 | −102897.21797 | 1.8810 8.3769 | −0.003 | 0.0132 |
| Our DFT code | r2scan+rvv10 | 500 | K6Li16Na14Si12O6F72 | 11.599 | 7 | −102897.20988 | 1.9137 8.3848 | −0.039 | 0.0059 |
| Our DFT code | r2scan+rvv10 | 500 | K6Na14Li16Si12O6F72 | 11.599 | 7 | −102897.07753 | 1.8320 8.3818 | −0.191 | 0.0109 |
| Our DFT code | r2scan+rvv10 | 500 | K6Na14Li16Si12O6F72 | 11.599 | 3 | −102897.20162 | 1.9151 8.4003 | −0.124 | 0.0142 |
| Our DFT code | r2scan+rvv10 | 500 | K6Na14Li16Si12O6F72 | 11.599 | 7 | −102897.20158 | 1.9151 8.4003 | −0.123 | 0.0143 |
